# Excerpts of the magnetic runs: CeTm3Ga2

CeTm3Ga2 is treated as an alloy, with no charges.

Starting structure, polymorph S304, from a relaxation in r²SCAN+rVV10 that didn't meet its tolerances
atoms  volume (Å³ an atom)
48     25.026

Our DFT code, linear response in r²SCAN+U, polymorph S304, in a first state, with U in = Ce 4.0 eV, Tm 4.0 eV, cell repeated 1×1×1
Crystal: 48 atoms, lattice volume = 1201.252 Å³
The response gave no U.

Mean energy of the shell's filled levels (eV), polymorph S304, and the U at which r²SCAN+U meets HSE06: U in + (HSE06 − at U in) / (at U in + 1 − at U in)
element  measured from    HSE06   at U in  at U in + 1  U (eV)
Ce       the Fermi level  -1.895  -2.354   -2.873       3.11
Tm       the Fermi level  -6.981  -6.101   -7.426       4.66

Our DFT code, linear response in r²SCAN+U, polymorph S304, in the lowest state of the search below, with U in = Ce 3.11 eV, Tm 4.66 eV, cell repeated 1×1×1
Crystal: 48 atoms, lattice volume = 1201.252 Å³
The response gave no U.

U by element, polymorph S304. The U used comes from the state before the last search, as the mean over that element's sites, and the last column is how far it moves when recalculated in that search's lowest state
element  U used (eV)  from              change (eV)
Ce       3.11         matched to HSE06  no usable value
Tm       4.66         matched to HSE06  no usable value

Occupation-matrix control in r²SCAN+U, polymorph S304, Ce with 1 electrons: 12 of 12 starts converged (its two orbital bases give 11 distinct high-spin fillings), and the lowest 10 are listed.
  
start                above lowest (eV an ion)  gap (eV)  moments (μB)
↑ x(x2-3y2), ↓ none  0.0000                    0.00      Ce |m| 0.98 to 1.23 Tm |m| 2.00 to 2.20
↑ x3, ↓ none         0.0012                    0.00      Ce |m| 0.99 to 1.23 Tm |m| 2.00 to 2.19
↑ x3 y3, ↓ none      0.0017                    0.00      Ce |m| 0.98 to 1.23 Tm |m| 2.00 to 2.19
↑ y3, ↓ none         0.0020                    0.00      Ce |m| 0.98 to 1.24 Tm |m| 2.01 to 2.20
↑ xz2, ↓ none        0.0025                    0.00      Ce |m| 0.98 to 1.23 Tm |m| 2.01 to 2.19
↑ y(3x2-y2), ↓ none  0.0026                    0.00      Ce |m| 0.98 to 1.23 Tm |m| 2.00 to 2.20
↑ xyz, ↓ none        0.0030                    0.00      Ce |m| 0.99 to 1.24 Tm |m| 2.01 to 2.19
↑ none, ↓ none       0.0035                    0.00      Ce |m| 0.98 to 1.23 Tm |m| 2.01 to 2.19
↑ z3, ↓ none         0.0036                    0.00      Ce |m| 0.98 to 1.23 Tm |m| 2.01 to 2.19
↑ yz2, ↓ none        0.0044                    0.00      Ce |m| 1.00 to 1.24 Tm |m| 2.01 to 2.19

Occupation-matrix control in r²SCAN+U, polymorph S304, Tm with 12 electrons: 12 of 12 starts converged (its two orbital bases give 37 distinct high-spin fillings), and the lowest 10 are listed.
  
start                                                                              above lowest (eV an ion)  gap (eV)  moments (μB)
↑ x3 y3 z3 x(y2-z2) y(z2-x2) z(x2-y2) xyz, ↓ x3 x(y2-z2) y(z2-x2) z(x2-y2) xyz     0.0000                    0.00      Ce |m| 1.00 to 1.24 Tm |m| 2.03 to 2.18
↑ x3 y3 z3 x(y2-z2) y(z2-x2) z(x2-y2) xyz, ↓ x3 z3 x(y2-z2) y(z2-x2) xyz           0.0002                    0.00      Ce |m| 1.00 to 1.24 Tm |m| 2.03 to 2.18
↑ x3 y3 z3 x(y2-z2) y(z2-x2) z(x2-y2) xyz, ↓ z3 x(y2-z2) y(z2-x2) z(x2-y2) xyz     0.0003                    0.00      Ce |m| 0.99 to 1.23 Tm |m| 2.01 to 2.19
↑ x3 y3 z3 x(y2-z2) y(z2-x2) z(x2-y2) xyz, ↓ x3 y3 z3 z(x2-y2) xyz                 0.0003                    0.00      Ce |m| 0.99 to 1.24 Tm |m| 2.01 to 2.20
↑ x3 y3 z3 x(y2-z2) y(z2-x2) z(x2-y2) xyz, ↓ y3 z3 x(y2-z2) z(x2-y2) xyz           0.0005                    0.00      Ce |m| 0.99 to 1.24 Tm |m| 2.00 to 2.18
↑ x3 y3 z3 x(y2-z2) y(z2-x2) z(x2-y2) xyz, ↓ y3 z3 x(y2-z2) y(z2-x2) z(x2-y2) xyz  0.0006                    0.00      Ce |m| 0.99 to 1.23 Tm |m| 2.00 to 2.20
↑ x3 y3 z3 x(y2-z2) y(z2-x2) z(x2-y2) xyz, ↓ y3 z3 x(y2-z2) y(z2-x2) z(x2-y2)      0.0012                    0.00      Ce |m| 1.00 to 1.24 Tm |m| 1.92 to 2.19
↑ x3 y3 z3 x(y2-z2) y(z2-x2) z(x2-y2) xyz, ↓ y3 x(y2-z2) y(z2-x2) z(x2-y2) xyz     0.0080                    0.00      Ce |m| 1.00 to 1.23 Tm |m| 1.11 to 2.19
↑ x3 y3 z3 x(y2-z2) y(z2-x2) z(x2-y2) xyz, ↓ z3 x(y2-z2) y(z2-x2) z(x2-y2)         0.0108                    0.00      Ce |m| 1.00 to 1.23 Tm |m| 1.08 to 2.19
↑ x3 y3 z3 x(y2-z2) y(z2-x2) z(x2-y2) xyz, ↓ x3 y3 x(y2-z2) y(z2-x2) z(x2-y2)      0.0143                    0.00      Ce |m| 1.00 to 1.24 Tm |m| 1.09 to 2.19

U-ramping in r²SCAN+U, polymorph S304
share of U  E (eV)         gap (eV)
0           -423531.92675  0.0
0.1         -423529.66006  0.0
0.2         -423527.55162  0.0
0.4         -423523.89281  0.0
0.6         -423520.52242  0.0
0.8         -423517.66595  0.0
1           not converged

The routes to the ground state at that U, polymorph S304. Each is named for its start, which the run is free to leave. The fillings tried have the nominal charge's count of electrons, or one within an electron of it. Where none of them beat the state that the search began with, an element's lowest filling is that state's
route                          E (eV)         gap (eV)  moments (μB)
lowest of all                  -423516.16988  0.0       Ce +1.18,+1.04,+1.19,+1.23,+1.03,+1.16,+1.03,+0.98 Tm |m| 2.00 to 2.20
each element's lowest filling  -423516.16801  0.0       Ce +1.17,+1.03,+1.19,+1.24,+1.03,+1.16,+1.03,+0.99 Tm |m| 2.02 to 2.18
Our code's search              not converged            none
U-ramping                      not converged            none

The state that goes on, after relaxation of the cell and atoms in r²SCAN+U+D4, polymorph S304
state      atoms  volume (Å³ an atom)  space group  E (eV)         gap (eV)  moments (μB)
filling 1  48     25.648               P1           -423521.52031  0.0       Ce +1.23,+1.17,+1.25,+1.28,+1.31,+1.29,+1.19,+1.29 Tm |m| 2.03 to 2.26

The primitive cell to which the supercells and wavevectors below refer, and its spins, polymorph S304
a =  -9.2080   0.0655  -0.0587  (Å; length 9.208)
b =  -0.0897  -3.4693 -11.2880  (Å; length 11.809)
c =   0.0644 -11.8150   0.0993  (Å; length 11.816)
element  fractional position   moment (μB)
Ce       0.6943 0.5934 0.5574  +1.23
Ce       0.4180 0.8861 0.2036  +1.17
Ce       0.1754 0.1920 0.7172  +1.25
Ce       0.6709 0.8363 0.7888  +1.28
Ce       0.1726 0.4147 0.9624  +1.31
Ce       0.3326 0.6905 0.7015  +1.28
Ce       0.6868 0.0545 0.0385  +1.19
Ce       0.4268 0.4026 0.7466  +1.29
Tm       0.2063 0.9326 0.4404  +2.10
Tm       0.8031 0.8026 0.2780  +2.11
Tm       0.2934 0.1639 0.1955  +2.03
Tm       0.5697 0.8909 0.4813  +2.16
Tm       0.9084 0.0671 0.2983  +2.08
Tm       0.0722 0.6714 0.4587  +2.10
Tm       0.7907 0.0932 0.5533  +2.07
Tm       0.2993 0.4462 0.4600  +2.04
Tm       0.5586 0.1399 0.7480  +2.22
Tm       0.4103 0.1810 0.4538  +2.08
Tm       0.9229 0.3647 0.5272  +2.10
Tm       0.0712 0.9262 0.7009  +2.14
Tm       0.8359 0.3377 0.8204  +2.22
Tm       0.5734 0.3257 0.0432  +2.11
Tm       0.9455 0.6459 0.7535  +2.19
Tm       0.0608 0.1100 0.0045  +2.18
Tm       0.1822 0.6496 0.1890  +2.19
Tm       0.8365 0.5551 0.0510  +2.19
Tm       0.3328 0.9075 0.9219  +2.26
Tm       0.7078 0.3195 0.3030  +2.10
Tm       0.5703 0.5789 0.2860  +2.13
Tm       0.4553 0.6077 0.0051  +2.19
Tm       0.9502 0.8496 0.9926  +2.13
Tm       0.0693 0.3576 0.2641  +2.14

Collinear spin orders in r²SCAN+U, polymorph S304, with the occupation matrices held (which in tests changed such energies by up to about a third): the lowest 14 of 37, each against parallel spins in its own supercell (rows of the matrix on the primitive cell)
supercell    spins                             above parallel (meV a primitive cell)  gap (eV)
100/010/001  dddddddddduddddddddddddddddddddd  8.516                                  0.00
100/010/001  dddddddddddddddddddddddddddudddd  9.002                                  0.00
100/010/001  dddddddddddddduddddddddddddddddd  9.713                                  0.00
100/010/001  dddddddddddduddddddddddddddddddd  18.637                                 0.00
100/010/001  dddddddduddddddddddddddddddudddd  28.940                                 0.00
100/010/001  duddddddduudddududuuddududdudddu  393.403                                0.00
100/010/001  uuuuduuuduudddudduuddduuududuuuu  475.411                                0.00
100/010/001  uuuuuuuduuuuddduudduddududuuduud  487.549                                0.00
100/010/001  dddduddduuddduuuududdudduuuduudd  555.269                                0.00
100/010/001  uuuuuuudddduuudduuuuuudduddduddd  578.259                                0.00
100/010/001  uuuuuuddduududduduudduudduuuuudu  586.319                                0.00
100/010/001  ddududduddudduduududuududuuuuddu  591.274                                0.00
100/010/001  duddddduduuuududuuddduddududuudu  605.071                                0.00
100/010/001  uddduuuuduudduudddduuuuuuuddduud  615.655                                0.00

The order that is called the lowest from here on, polymorph S304
uuuuuuuuuuuuuuuuuuuuuuuuuuuuuuuu in 100/010/001

Heisenberg fit, E = −Σ J s·s′ over pairs of unit spins within 7.0 Å, polymorph S304: 37 orders, rms energy 615.122 meV, rms miss of an order that is left out 79.904 meV
pair   distance (Å)  pairs a cell  J (meV)         error (meV)
Ce–Ce  3.39–3.52     4             9.306           4.080
Ce–Ce  3.68–3.85     2             not determined
Ce–Ce  4.06–4.10     2             not determined
Ce–Ce  4.44–4.50     3             not determined
Ce–Ce  5.10–5.21     2             not determined
Ce–Ce  5.63–5.76     3             not determined
Ce–Ce  5.86–6.05     4             not determined
Ce–Ce  6.10–6.22     5             not determined
Ce–Ce  6.31–6.49     5             not determined
Ce–Ce  6.61–6.74     4             not determined
Ce–Ce  6.90–6.99     4             not determined
Ce–Tm  3.31–3.51     13            5.493           2.329
Ce–Tm  3.52–3.72     25            2.685           1.520
Ce–Tm  3.72–3.92     16            9.599           1.784
Ce–Tm  3.92–4.11     3             5.058           3.996
Ce–Tm  4.14–4.33     2             not determined
Ce–Tm  4.34–4.43     5             not determined
Ce–Tm  4.56–4.66     3             not determined
Ce–Tm  4.90–5.09     7             not determined
Ce–Tm  5.17–5.36     11            not determined
Ce–Tm  5.37–5.55     8             not determined
Ce–Tm  5.59–5.79     18            not determined
Ce–Tm  5.79–5.99     30            not determined
Ce–Tm  6.00–6.19     23            not determined
Ce–Tm  6.20–6.40     18            not determined
Ce–Tm  6.42–6.61     15            not determined
Ce–Tm  6.64–6.84     15            not determined
Ce–Tm  6.84–6.99     16            not determined
Tm–Tm  3.25–3.45     30            -0.511          1.253
Tm–Tm  3.45–3.64     26            2.201           1.569
Tm–Tm  3.65–3.84     13            4.344           2.430
Tm–Tm  3.88–4.06     4             3.450           3.923
Tm–Tm  4.19–4.24     3             not determined
Tm–Tm  4.51–4.71     12            0.605           2.148
Tm–Tm  4.71–4.89     15            1.246           1.806
Tm–Tm  4.92–5.11     11            not determined
Tm–Tm  5.13–5.33     19            not determined
Tm–Tm  5.33–5.53     25            not determined
Tm–Tm  5.56–5.76     18            not determined
Tm–Tm  5.78–5.96     28            not determined
Tm–Tm  5.98–6.17     28            not determined
Tm–Tm  6.18–6.38     25            not determined
Tm–Tm  6.42–6.62     16            not determined
Tm–Tm  6.64–6.84     26            not determined
Tm–Tm  6.84–6.99     23            not determined

Classical Monte Carlo on the fitted couplings, without anisotropy, polymorph S304. Those that aren't determined keep the damped fit's own values. The order parameter m is the root of the spins' share in their strongest wavevector, and the other columns are the largest cell's. χ is from the net moment's mean square with nothing subtracted, so in a cell with a net moment it grows with the cell
T (K)  m, 256 spins  m, 2048 spins  m, 3072 spins  C (k_B a spin)  χ (μB/T a spin)  net moment / saturation  wavevector
40.3   0.877         0.854          0.853          1.04            44.4             0.842                    0 0 0
50     0.843         0.815          0.814          1.13            32.2             0.799                    0 0 0
66.1   0.787         0.748          0.744          1.36            19.9             0.723                    0 0 0
81.8   0.727         0.671          0.670          1.00            12.7             0.641                    0 0 0
108    0.616         0.523          0.520          1.46            5.35             0.480                    0 0 0
144    0.441         0.225          0.188          0.89            0.223            0.106                    0 0 0.25
178    0.403         0.201          0.165          0.35            0.028            0.041                    0 0.25 0
236    0.392         0.196          0.162          0.15            0.0106           0.029                    0 0.25 0.5
300    0.392         0.196          0.161          0.08            0.0057           0.024                    0.333 0.25 0.5

Peaks in that Monte Carlo, polymorph S304
spins  peak of m's variance (K)  maximum of smoothed C (K)  its height (k_B a spin)
256    131.36                    108                        1.35
2048   130.46                    125                        1.52
3072   131.86                    108                        1.38
peak of m's variance for 8 sets of couplings drawn from the fit's errors, each cooled through half as many temperatures, 256 spins (K): 124.43, 127.14, 128.52, 117.16, 122.9, 135.1, 126.38, 130.2
their standard deviation (K): 5.3
m at the lowest temperature (2 K), from the smallest cell to the largest: 0.994, 0.993, 0.993
the largest cell's strongest wavevector at the 49 temperatures below the peak: 0 0 0 at 49
its highest m there: 0.993

The lowest order after its own relaxation in r²SCAN+U+D4, polymorph S304
state         atoms  volume (Å³ an atom)  space group  E (eV)         gap (eV)  moments (μB)
lowest order  48     25.648               P1           -423521.52033  0.0       Ce +1.23,+1.17,+1.25,+1.28,+1.31,+1.28,+1.19,+1.29 Tm |m| 2.03 to 2.26

On the structure relaxed in r2SCAN+D4 with a U on the f shells, polymorph S304 (48 atoms, P1, 25.648 Å³ an atom). The gaps are between the points of a coarse k-mesh, and so are upper limits
method and order                                  E (eV)         gap (eV)  net moment (μB)  moments (μB)
r2SCAN+D4 with a U on the f shells, lowest order  -423521.52681  0.0       69.35            Ce +1.23,+1.17,+1.25,+1.28,+1.31,+1.29,+1.18,+1.29 Tm |m| 2.03 to 2.26
HSE06+D4, lowest order                            not converged                             none

The lowest order's own cell after that relaxation, and its moments over 0.3 μB, polymorph S304
a =  -9.2080   0.0655  -0.0587  (Å; length 9.208)
b =  -0.0897  -3.4693 -11.2880  (Å; length 11.809)
c =   0.0644 -11.8150   0.0993  (Å; length 11.816)
element  fractional position   moment (μB)
Ce       0.6943 0.5934 0.5574  +1.23
Ce       0.4180 0.8861 0.2036  +1.17
Ce       0.1754 0.1920 0.7172  +1.25
Ce       0.6709 0.8363 0.7888  +1.28
Ce       0.1726 0.4147 0.9624  +1.31
Ce       0.3326 0.6905 0.7015  +1.28
Ce       0.6868 0.0545 0.0385  +1.19
Ce       0.4268 0.4026 0.7466  +1.29
Tm       0.2063 0.9326 0.4404  +2.10
Tm       0.8031 0.8026 0.2780  +2.11
Tm       0.2934 0.1639 0.1955  +2.03
Tm       0.5697 0.8909 0.4813  +2.16
Tm       0.9084 0.0671 0.2983  +2.08
Tm       0.0722 0.6714 0.4587  +2.10
Tm       0.7907 0.0932 0.5533  +2.07
Tm       0.2993 0.4462 0.4600  +2.04
Tm       0.5586 0.1399 0.7480  +2.22
Tm       0.4103 0.1810 0.4538  +2.08
Tm       0.9229 0.3647 0.5272  +2.10
Tm       0.0712 0.9262 0.7009  +2.14
Tm       0.8359 0.3377 0.8204  +2.22
Tm       0.5734 0.3257 0.0432  +2.11
Tm       0.9455 0.6459 0.7535  +2.19
Tm       0.0608 0.1100 0.0045  +2.18
Tm       0.1822 0.6496 0.1890  +2.19
Tm       0.8365 0.5551 0.0510  +2.19
Tm       0.3328 0.9075 0.9219  +2.26
Tm       0.7078 0.3195 0.3030  +2.10
Tm       0.5703 0.5789 0.2860  +2.13
Tm       0.4553 0.6077 0.0051  +2.19
Tm       0.9502 0.8496 0.9926  +2.13
Tm       0.0693 0.3576 0.2641  +2.14
